# Charges and bonding: KRbAgSn3F9, polymorph S274

Calculated with VASP (r²SCAN+rVV10, r²SCAN and HSE06).

The nominal charges in KRbAgSn3F9 are K +1, Rb +1, Ag +1, Sn +2 and F -1.

Charges and bonding of KRbAgSn3F9 in polymorph S274
Structure: S274 (P1), 30 atoms
Method: Bader basins of the density in r²SCAN with rVV10, by critic2

Bader charges (e) and basin volumes (Å³), as each element's mean (± is the change with lighter settings and to HSE06, and at least 0.01)
Rb: +0.91 ± 0.01, nominal charge +1, volume 25.1
K: +0.91 ± 0.01, nominal charge +1, volume 19.6
Ag: +0.15 ± 0.01, nominal charge +1, volume 23.5
Sn: +1.71 ± 0.02, nominal charge +2, volume 19.9, sites from +1.64 to +1.75
F: -0.79 ± 0.01, nominal charge -1, volume 16.4, sites from -0.82 to -0.77
Nominal charges are assumed with the formula, for every polymorph alike, and need not be this structure's oxidation states

Hirshfeld charges (e), as each element's mean
Rb +0.30, K +0.29, Ag +0.18, Sn +0.50, F -0.25

Least density on the line between neighbours (e/Å³), as a mean, with their mean distance and the ELF there
Sn–F: 0.59 at 2.08 Å, ELF 0.21
Ag–Sn: 0.37 at 2.68 Å, ELF 0.33
K–F: 0.09 at 2.75 Å, ELF 0.02
Rb–F: 0.09 at 2.91 Å, ELF 0.03

Range of the smooth density's electrostatic energy at the nuclei, among each element's sites (eV; not core levels: no exchange, correlation or one-centre terms)
Rb 0.01, K 0.03, Ag 0.01, Sn 0.15, F 0.27

Wall time and hardware
Rough PBE steps, only to start the orbitals (for the charges), in VASP at 600 eV, 30 atoms of S274 (P1), 8 k-points, 172 bands: 152 s on 16 CPU cores (AMD EPYC)
r²SCAN+rVV10, self-consistent (for the charges), in VASP at 600 eV, 30 atoms of S274 (P1), 8 k-points, 172 bands: 279 s on 16 CPU cores (AMD EPYC)
r²SCAN+rVV10, ELF of converged orbitals (for the charges), in VASP at 600 eV, 30 atoms of S274 (P1), 8 k-points, 172 bands: 6 s on 16 CPU cores (AMD EPYC)
Rough PBE steps, only to start the orbitals (for the charges' error bars), in VASP at 500 eV, 30 atoms of S274 (P1), 2 k-points, 170 bands: 66 s on 16 CPU cores (Intel(R) Xeon(R) Processor @ 2.80GHz)
r²SCAN, self-consistent (for the charges' error bars), in VASP at 500 eV, 30 atoms of S274 (P1), 2 k-points, 170 bands: 97 s on 16 CPU cores (Intel(R) Xeon(R) Processor @ 2.80GHz)
HSE06, self-consistent from converged r²SCAN orbitals (for the charges' error bars), in VASP at 500 eV, 30 atoms of S274 (P1), 2 k-points, 160 bands: 408 s on 16 CPU cores (Intel(R) Xeon(R) Processor @ 2.80GHz)
Bader basins in critic2, 30 atoms of S274 (P1), grid 90×128×160: 4.7 s with 16 CPU threads (AMD EPYC)
Hirshfeld charges in critic2, 30 atoms of S274 (P1), grid 90×128×160: 12.2 s with 16 CPU threads (AMD EPYC)
